# A search for the first reaction for F1-1: Ca5Mg4H14S2

Its self-consistent runs, the preliminary ones and those for corrections included. Energies and band edges depend on the cutoff and k-points, and different programs and functionals share no zero
| Program | Functional | Cutoff (eV) | Cell | Å³/atom | k-points | Energy (eV) | Pressure (GPa) | Largest force (eV/Å) |
| --- | --- | --- | --- | --- | --- | --- | --- | --- |
| VASP | r2scan+rvv10 (spin) | 500 | Ca4H8 | 11.866 | 12 | −82.35192 |  | 0.0374 |
| VASP | r2scan+rvv10 | 600 | Ca4H8 | 11.652 | 10 | −82.40991 | 0.017 | 0.0058 |
| VASP | r2scan+rvv10 | 600 | Ca4H8 | 11.652 | 36 | −82.40979 | −0.109 | 0.0057 |
| VASP | r2scan+rvv10 (spin) | 500 | Ca1S1 | 23.207 | 10 | −24.48434 |  | 0.0000 |
| VASP | r2scan+rvv10 | 600 | Ca1S1 | 22.828 | 8 | −24.48378 | −0.006 | 0.0000 |
| VASP | r2scan+rvv10 | 600 | Ca1S1 | 22.828 | 22 | −24.49353 | −0.056 | 0.0000 |
| VASP | r2scan+rvv10 (spin) | 500 | Mg2H4 | 9.995 | 15 | −23.35599 |  | 0.0082 |
| VASP | r2scan+rvv10 | 600 | Mg2H4 | 9.930 | 12 | −23.37812 | 0.003 | 0.0008 |
| VASP | r2scan+rvv10 | 600 | Mg2H4 | 9.930 | 45 | −23.37317 | −0.098 | 0.0004 |
| VASP | r2scan+rvv10 (spin) | 500 | Mg3N1H3 | 10.385 | 8 | −35.35264 |  | 0.0000 |
| VASP | r2scan+rvv10 | 600 | Mg3N1H3 | 10.397 | 8 | −35.36632 | −0.007 | 0.0000 |
| VASP | r2scan+rvv10 | 600 | Mg3N1H3 | 10.397 | 19 | −35.35937 | −0.002 | 0.0000 |
| VASP | r2scan+rvv10 (spin) | 500 | Mg4H16N8 | 7.296 | 11 | −158.35657 |  | 0.1968 |
| VASP | r2scan+rvv10 | 600 | Mg4H16N8 | 7.256 | 8 | −158.51467 | −0.082 | 0.0349 |
| VASP | r2scan+rvv10 | 600 | Mg4H16N8 | 7.256 | 40 | −158.51618 | −0.269 | 0.0348 |
| VASP | r2scan+rvv10 (spin) | 500 | Mg4H8 | 9.853 | 16 | −46.69432 |  | 0.0169 |
| VASP | r2scan+rvv10 | 600 | Mg4H8 | 9.783 | 12 | −46.72884 | −0.004 | 0.0021 |
| VASP | r2scan+rvv10 | 600 | Mg4H8 | 9.783 | 39 | −46.72932 | −0.168 | 0.0020 |
| VASP | r2scan+rvv10 (spin) | 500 | Ca4Mg3H14 | 11.007 | 6 | −117.36631 |  | 0.0808 |
| VASP | r2scan+rvv10 | 600 | Ca4Mg3H14 | 10.779 | 6 | −117.46133 | 0.017 | 0.0057 |
| VASP | r2scan+rvv10 | 600 | Ca4Mg3H14 | 10.779 | 15 | −117.46020 | −0.104 | 0.0080 |
| VASP | r2scan+rvv10 (spin) | 500 | H4N4Mg4 | 9.942 | 12 | −75.05676 |  | 0.1687 |
| VASP | r2scan+rvv10 | 600 | H4N4Mg4 | 9.835 | 12 | −75.09120 | 0.033 | 0.0171 |
| VASP | r2scan+rvv10 | 600 | H4N4Mg4 | 9.835 | 42 | −75.09243 | −0.096 | 0.0168 |
| VASP | r2scan+rvv10 (spin) | 500 | Mg2H8N4 | 7.182 | 12 | −79.09275 |  | 0.1856 |
| VASP | r2scan+rvv10 | 600 | Mg2H8N4 | 7.156 | 8 | −79.14666 | −0.009 | 0.0099 |
| VASP | r2scan+rvv10 | 600 | Mg2H8N4 | 7.156 | 27 | −79.14761 | −0.226 | 0.0094 |

Further known sources of error: a numerical error that none of the above covers.
